# A search for the voltage window for F3-1: Hf8GaMo4

Its self-consistent runs, the preliminary ones and those for corrections included. Energies and band edges depend on the cutoff and k-points, and different programs and functionals share no zero
| Program | Functional | Cutoff (eV) | Cell | Å³/atom | k-points | Energy (eV) | Pressure (GPa) | Largest force (eV/Å) |
| --- | --- | --- | --- | --- | --- | --- | --- | --- |
| VASP | r2scan+rvv10 (spin) | 500 | Hf4Ga2 | 19.522 | 9 | −214.81770 |  | 0.1199 |
| VASP | r2scan+rvv10 | 600 | Hf4Ga2 | 19.366 | 13 | −214.86836 | −0.094 | 0.0016 |
| VASP | r2scan+rvv10 (spin) | 500 | Hf4Ga2 | 19.366 | 27 | −214.85983 |  | 0.0186 |
| VASP | r2scan+rvv10 | 500 | Hf4Ga2 | 19.366 | 27 | −214.85984 |  | 0.0176 |
| VASP | r2scan+rvv10 | 600 | Hf4Ga2 | 19.366 | 46 | −214.87081 | −0.157 | 0.0031 |
| VASP | r2scan+rvv10 (spin) | 500 | Hf2Mo4 | 17.834 | 8 | −202.64188 |  | 0.0000 |
| VASP | r2scan+rvv10 | 600 | Hf2Mo4 | 17.786 | 8 | −202.68257 | 0.049 | 0.0000 |
| VASP | r2scan+rvv10 (spin) | 500 | Hf2Mo4 | 17.786 | 16 | −202.53816 |  | 0.0000 |
| VASP | r2scan+rvv10 | 500 | Hf2Mo4 | 17.786 | 16 | −202.53817 |  | 0.0000 |
| VASP | r2scan+rvv10 | 600 | Hf2Mo4 | 17.786 | 22 | −202.56406 | −0.095 | 0.0000 |
| VASP | r2scan+rvv10 (spin) | 500 | Li15Ga1 | 19.456 | 6 | −72.60595 |  | 0.0618 |
| VASP | r2scan+rvv10 (spin) | 600 | Li15Ga1 | 19.305 | 8 | −72.62910 | 0.013 | 0.0071 |
| VASP | r2scan+rvv10 (spin) | 600 | Li15Ga1 | 19.305 | 8 | −72.62935 | 0.019 | 0.0083 |
| VASP | r2scan+rvv10 | 600 | Li15Ga1 | 19.305 | 24 | −72.59045 | −0.164 | 0.0222 |
